# Ordering by a cluster expansion and Monte Carlo: Zn5SbSe4SCl3

DFT here is VASP in r²SCAN+rVV10.

## The cells

The lattice of Zn5SbSe4SCl3 (F3), in its primitive cell (Å, degrees and fractional coordinates), with the shared sites' fillings S 0.2, Se 0.8
Pm; a 6.410, b 3.898, c 13.812, α 90.0, β 93.5, γ 90.0
Zn 0.875 0.000 0.964
Zn 0.414 0.500 0.377
Zn 0.480 0.000 0.629
Zn 0.885 0.500 0.206
Zn 0.369 0.000 0.126
Sb 0.017 0.500 0.586
S/Se 0.320 0.000 0.465
S/Se 0.747 0.000 0.123
S/Se 0.331 0.500 0.708
Cl 0.752 0.500 0.890
S/Se 0.260 0.500 0.211
Cl 0.777 0.500 0.362
Cl 0.232 0.000 0.967
S/Se 0.848 0.000 0.684

The last line of VASP's OSZICAR on the fine mesh, in eV for the primitive cell
F3-1, 14 atoms: 1 F= -.16212358E+03 E0= -.16212358E+03  d E =-.442359E-14
O2, 42 atoms: 1 F= -.48634218E+03 E0= -.48634218E+03  d E =-.121718E-10
O3, 42 atoms: 1 F= -.48633263E+03 E0= -.48633263E+03  d E =-.268586E-12
O4, 28 atoms: 1 F= -.32421316E+03 E0= -.32421316E+03  d E =-.188023E-14
F3-2, 28 atoms: 1 F= -.32420206E+03 E0= -.32420206E+03  d E =-.141259E-23
O6, 28 atoms: 1 F= -.32419747E+03 E0= -.32419747E+03  d E =-.476208E-11
O7, 14 atoms: 1 F= -.16207827E+03 E0= -.16207827E+03  d E =-.500259E-19
O8, 28 atoms: 1 F= -.32415149E+03 E0= -.32415149E+03  d E =-.133709E-13
O9, 28 atoms: 1 F= -.32414881E+03 E0= -.32414881E+03  d E =-.137969E-14
O10, 28 atoms: 1 F= -.32414771E+03 E0= -.32414771E+03  d E =-.115822E-20
F3-6, 28 atoms: 1 F= -.32410492E+03 E0= -.32410492E+03  d E =-.469937E-25
O12, 28 atoms: 1 F= -.32407106E+03 E0= -.32407106E+03  d E =-.316093E-18
O13, 14 atoms: 1 F= -.16201726E+03 E0= -.16201726E+03  d E =-.404754E-11
O14, 28 atoms: 1 F= -.32402814E+03 E0= -.32402814E+03  d E =-.498648E-18
O15, 28 atoms: 1 F= -.32402655E+03 E0= -.32402655E+03  d E =-.125283E-20
O16, 28 atoms: 1 F= -.32396215E+03 E0= -.32396215E+03  d E =-.265457E-12
O17, 14 atoms: 1 F= -.16193345E+03 E0= -.16193345E+03  d E =-.179111E-18
O18, 14 atoms: 1 F= -.16188852E+03 E0= -.16188852E+03  d E =-.773300E-14

Orderings in DFT, in meV per atom from the lowest. Those without an earlier name are named O with their rank
| Ordering | Atoms | Space group | Volume (Å³/atom) | Gap in r²SCAN+rVV10 (eV) | DFT | Predicted with it left out |
| --- | --- | --- | --- | --- | --- | --- |
| F3-1 | 14 | Pm | 24.54 | 1.913 | 0.00 | 0.29 |
| O2 | 42 | P1 | 24.64 | 1.921 | 0.68 | 0.72 |
| O3 | 42 | P1 | 24.56 | 1.913 | 0.91 | 0.81 |
| O4 | 28 | Pm | 24.62 | 1.918 | 1.21 | 1.42 |
| F3-2 | 28 | P1 | 24.66 | 1.923 | 1.61 | 1.75 |
| O6 | 28 | Pm | 24.69 | 1.917 | 1.77 | 1.74 |
| O7 | 14 | Pm | 24.69 | 1.913 | 3.24 | 2.95 |
| O8 | 28 | Cm | 24.68 | 1.951 | 3.42 | 3.52 |
| O9 | 28 | Cm | 24.63 | 1.941 | 3.51 | 3.59 |
| O10 | 28 | P1 | 24.63 | 1.923 | 3.55 | 3.25 |
| F3-6 | 28 | P1 | 24.75 | 1.948 | 5.08 | 5.21 |
| O12 | 28 | P1 | 24.65 | 1.957 | 6.29 | 6.41 |
| O13 | 14 | Pm | 24.81 | 1.984 | 7.59 | 8.24 |
| O14 | 28 | P1 | 24.72 | 1.952 | 7.82 | 7.61 |
| O15 | 28 | Pm | 24.57 | 1.869 | 7.88 | 7.75 |
| O16 | 28 | P1 | 24.79 | 1.981 | 10.18 | 10.15 |
| O17 | 14 | Pm | 24.76 | 2.033 | 13.58 | 14.04 |
| O18 | 14 | Pm | 24.57 | 1.858 | 16.79 | 16.28 |

## The lowest new orderings as DFT relaxed them

O4: a 3.901, b 12.799, c 13.840, α 93.7, β 90.0, γ 90.0
Zn 0.000 0.944 0.965
Zn 0.500 0.696 0.365
Zn 0.000 0.736 0.615
Zn 0.500 0.942 0.207
Zn 0.000 0.680 0.126
Sb 0.500 0.501 0.590
Se 0.000 0.648 0.454
Se 0.000 0.871 0.122
Se 0.500 0.669 0.701
Cl 0.500 0.887 0.888
S 0.500 0.627 0.203
Cl 0.500 0.880 0.359
Cl 0.000 0.610 0.968
Se 0.000 0.919 0.674
Zn 0.000 0.432 0.973
Zn 0.500 0.217 0.379
Zn 0.000 0.241 0.639
Zn 0.500 0.445 0.199
Zn 0.000 0.193 0.129
Sb 0.500 0.012 0.580
Se 0.000 0.174 0.470
S 0.000 0.376 0.127
Se 0.500 0.161 0.714
Cl 0.500 0.367 0.900
Se 0.500 0.133 0.214
Cl 0.500 0.396 0.356
Cl 0.000 0.123 0.971
Se 0.000 0.425 0.698
Energy 1.21 meV per atom.

O6: a 3.900, b 12.802, c 13.880, α 86.1, β 90.0, γ 90.0
Zn 0.001 0.070 0.975
Zn 0.501 0.297 0.369
Zn 0.001 0.262 0.622
Zn 0.500 0.063 0.203
Zn 0.000 0.312 0.132
Sb 0.501 0.495 0.584
Se 0.001 0.344 0.458
S 0.000 0.129 0.129
Se 0.501 0.333 0.704
Cl 0.501 0.130 0.900
S 0.500 0.367 0.208
Cl 0.501 0.115 0.358
Cl 0.000 0.377 0.972
Se 0.001 0.079 0.685
Zn 0.000 0.556 0.965
Zn 0.501 0.789 0.375
Zn 0.001 0.760 0.629
Zn 0.501 0.549 0.204
Zn 0.001 0.816 0.124
Sb 0.501 0.993 0.586
Se 0.001 0.836 0.464
Se 0.001 0.624 0.122
Se 0.501 0.834 0.710
Cl 0.500 0.616 0.890
Se 0.501 0.872 0.210
Cl 0.501 0.608 0.356
Cl 0.001 0.891 0.968
Se 0.001 0.576 0.687
Energy 1.77 meV per atom.

O7: a 3.902, b 6.407, c 13.856, α 93.8, β 90.0, γ 90.0
Zn 0.003 0.125 0.032
Zn 0.504 0.591 0.629
Zn 0.004 0.522 0.375
Zn 0.504 0.103 0.792
Zn 0.003 0.637 0.867
Sb 0.504 0.986 0.416
Se 0.004 0.683 0.540
Se 0.004 0.255 0.873
Se 0.505 0.668 0.293
Cl 0.503 0.243 0.108
S 0.503 0.740 0.789
Cl 0.505 0.226 0.640
Cl 0.003 0.768 0.026
Se 0.004 0.156 0.316
Energy 3.24 meV per atom.

O8: a 7.528, b 7.528, c 14.339, α 101.0, β 95.1, γ 117.7
Zn 0.459 0.576 0.035
Zn 0.259 0.846 0.621
Zn 0.426 0.945 0.371
Zn 0.593 0.716 0.796
Zn 0.626 0.248 0.874
Sb 0.966 0.947 0.416
Se 0.428 0.107 0.536
S 0.808 0.066 0.875
Se 0.061 0.726 0.292
Cl 0.179 0.424 0.107
Se 0.271 0.015 0.789
Cl 0.459 0.686 0.640
Cl 0.128 0.905 0.034
Se 0.580 0.733 0.314
Zn 0.948 0.079 0.028
Zn 0.775 0.362 0.621
Zn 0.928 0.449 0.378
Zn 0.080 0.202 0.796
Zn 0.122 0.755 0.877
Sb 0.469 0.449 0.416
S 0.936 0.600 0.536
Se 0.311 0.567 0.877
Se 0.566 0.231 0.292
Cl 0.682 0.927 0.107
Se 0.773 0.517 0.789
Cl 0.952 0.179 0.640
Cl 0.635 0.397 0.033
Se 0.082 0.236 0.319
Energy 3.42 meV per atom.

O9: a 7.525, b 7.524, c 14.321, α 101.1, β 95.1, γ 117.7
Zn 0.540 0.422 0.964
Zn 0.241 0.655 0.379
Zn 0.573 0.051 0.623
Zn 0.919 0.797 0.203
Zn 0.373 0.750 0.124
Sb 0.534 0.553 0.584
S 0.565 0.899 0.464
S 0.190 0.932 0.124
Se 0.440 0.774 0.709
Cl 0.317 0.071 0.892
Se 0.229 0.485 0.211
Cl 0.050 0.824 0.359
Cl 0.872 0.095 0.968
Se 0.418 0.263 0.681
Zn 0.050 0.919 0.971
Zn 0.724 0.138 0.379
Zn 0.074 0.556 0.630
Zn 0.405 0.283 0.203
Zn 0.879 0.245 0.126
Sb 0.031 0.050 0.584
Se 0.069 0.395 0.464
Se 0.689 0.432 0.122
Se 0.935 0.269 0.708
Cl 0.820 0.573 0.892
Se 0.725 0.981 0.211
Cl 0.536 0.309 0.359
Cl 0.363 0.600 0.965
Se 0.919 0.767 0.686
Energy 3.51 meV per atom.

O10: a 6.432, b 7.819, c 14.279, α 105.9, β 93.2, γ 90.0
Zn 0.877 0.485 0.970
Zn 0.410 0.450 0.379
Zn 0.482 0.314 0.628
Zn 0.877 0.361 0.203
Zn 0.364 0.065 0.126
Sb 0.021 0.542 0.584
Se 0.322 0.232 0.463
Se 0.743 0.063 0.124
Se 0.335 0.606 0.708
Cl 0.756 0.694 0.893
Se 0.255 0.361 0.211
Cl 0.772 0.436 0.360
Cl 0.231 0.484 0.966
Se 0.850 0.342 0.684
Zn 0.876 0.982 0.964
Zn 0.410 0.930 0.379
Zn 0.481 0.812 0.624
Zn 0.877 0.843 0.203
Zn 0.380 0.563 0.123
Sb 0.021 0.042 0.584
S 0.333 0.733 0.466
S 0.744 0.562 0.123
Se 0.335 0.103 0.708
Cl 0.755 0.200 0.893
Se 0.255 0.853 0.211
Cl 0.772 0.920 0.360
Cl 0.231 0.984 0.966
Se 0.846 0.842 0.684
Energy 3.55 meV per atom.

O12: a 7.508, b 7.509, c 13.792, α 86.7, β 86.7, γ 62.8
Zn 0.939 0.940 0.038
Zn 0.958 0.457 0.623
Zn 0.739 0.745 0.367
Zn 0.196 0.681 0.798
Zn 0.683 0.682 0.878
Sb 0.761 0.260 0.413
Se 0.664 0.663 0.534
Se 0.872 0.872 0.879
Se 0.919 0.419 0.288
Cl 0.126 0.623 0.107
Se 0.879 0.378 0.791
Cl 0.143 0.633 0.642
Cl 0.611 0.609 0.035
Se 0.928 0.927 0.312
Zn 0.434 0.431 0.030
Zn 0.458 0.958 0.623
Zn 0.245 0.238 0.367
Zn 0.682 0.195 0.798
Zn 0.188 0.187 0.877
Sb 0.262 0.761 0.415
Se 0.162 0.162 0.534
S 0.371 0.370 0.877
S 0.418 0.917 0.301
Cl 0.622 0.124 0.108
Se 0.378 0.878 0.791
Cl 0.634 0.142 0.641
Cl 0.118 0.117 0.036
Se 0.427 0.428 0.312
Energy 6.29 meV per atom.

O13: a 3.888, b 6.494, c 13.782, α 93.3, β 90.0, γ 90.0
Zn 0.004 0.125 0.034
Zn 0.503 0.591 0.616
Zn 0.003 0.516 0.378
Zn 0.504 0.124 0.791
Zn 0.004 0.640 0.872
Sb 0.503 0.971 0.419
S 0.003 0.664 0.535
Se 0.004 0.264 0.876
Se 0.503 0.660 0.294
Cl 0.504 0.240 0.111
Se 0.504 0.750 0.783
Cl 0.503 0.233 0.636
Cl 0.004 0.773 0.031
Se 0.003 0.150 0.321
Energy 7.59 meV per atom.

O14: a 6.401, b 7.837, c 14.369, α 105.8, β 93.7, γ 90.0
Zn 0.873 0.482 0.964
Zn 0.412 0.438 0.377
Zn 0.484 0.309 0.630
Zn 0.878 0.355 0.206
Zn 0.362 0.057 0.128
Sb 0.017 0.543 0.586
Se 0.322 0.230 0.464
Se 0.743 0.061 0.124
Se 0.338 0.603 0.708
Cl 0.752 0.695 0.890
Se 0.257 0.356 0.210
Cl 0.775 0.430 0.361
Cl 0.230 0.489 0.969
Se 0.854 0.340 0.687
Zn 0.873 0.982 0.964
Zn 0.409 0.936 0.371
Zn 0.483 0.820 0.630
Zn 0.896 0.855 0.207
Zn 0.363 0.573 0.128
Sb 0.024 0.041 0.584
Se 0.323 0.734 0.464
Se 0.743 0.567 0.124
S 0.335 0.098 0.697
Cl 0.751 0.196 0.891
S 0.259 0.857 0.211
Cl 0.775 0.930 0.359
Cl 0.229 0.981 0.969
Se 0.854 0.846 0.687
Energy 7.82 meV per atom.

O15: a 6.384, b 7.837, c 13.770, α 90.0, β 93.2, γ 90.0
Zn 0.878 0.000 0.968
Zn 0.411 0.249 0.377
Zn 0.475 0.000 0.632
Zn 0.878 0.242 0.202
Zn 0.383 0.000 0.123
Sb 0.013 0.255 0.587
Se 0.313 0.000 0.467
S 0.748 0.000 0.121
Se 0.329 0.253 0.712
Cl 0.758 0.248 0.891
Se 0.259 0.248 0.209
Cl 0.775 0.242 0.359
Cl 0.236 0.000 0.966
Se 0.844 0.000 0.687
Zn 0.879 0.500 0.962
Zn 0.411 0.752 0.377
Zn 0.489 0.500 0.633
Zn 0.878 0.759 0.202
Zn 0.366 0.500 0.123
Sb 0.013 0.745 0.587
Se 0.328 0.500 0.467
Se 0.747 0.500 0.123
Se 0.328 0.748 0.712
Cl 0.758 0.752 0.891
Se 0.259 0.753 0.209
Cl 0.774 0.758 0.359
Cl 0.237 0.500 0.963
S 0.846 0.500 0.679
Energy 7.88 meV per atom.

O16: a 6.443, b 7.814, c 14.356, α 105.7, β 93.7, γ 90.0
Zn 0.872 0.484 0.964
Zn 0.413 0.449 0.380
Zn 0.487 0.319 0.630
Zn 0.877 0.355 0.207
Zn 0.360 0.064 0.127
Sb 0.031 0.542 0.583
Se 0.326 0.232 0.465
Se 0.738 0.063 0.123
S 0.341 0.599 0.696
Cl 0.747 0.696 0.889
Se 0.253 0.359 0.213
Cl 0.773 0.431 0.363
Cl 0.226 0.486 0.965
Se 0.859 0.345 0.684
Zn 0.871 0.982 0.964
Zn 0.413 0.931 0.380
Zn 0.486 0.808 0.625
Zn 0.877 0.854 0.207
Zn 0.360 0.563 0.123
Sb 0.024 0.043 0.585
S 0.338 0.733 0.466
Se 0.738 0.562 0.122
Se 0.343 0.101 0.708
Cl 0.754 0.196 0.889
Se 0.253 0.856 0.214
Cl 0.774 0.927 0.363
Cl 0.225 0.984 0.968
Se 0.855 0.839 0.684
Energy 10.18 meV per atom.

O17: a 3.903, b 6.402, c 13.919, α 94.6, β 90.0, γ 90.0
Zn 0.004 0.136 0.036
Zn 0.503 0.582 0.622
Zn 0.003 0.511 0.367
Zn 0.504 0.123 0.793
Zn 0.004 0.643 0.876
Sb 0.504 0.972 0.412
Se 0.003 0.671 0.533
Se 0.004 0.263 0.877
S 0.503 0.655 0.301
Cl 0.504 0.263 0.109
Se 0.504 0.745 0.788
Cl 0.505 0.220 0.638
Cl 0.004 0.780 0.035
Se 0.004 0.137 0.309
Energy 13.58 meV per atom.

O18: a 3.907, b 6.389, c 13.796, α 92.7, β 90.0, γ 90.0
Zn 0.003 0.116 0.040
Zn 0.504 0.589 0.620
Zn 0.004 0.520 0.364
Zn 0.503 0.120 0.794
Zn 0.003 0.633 0.876
Sb 0.505 0.992 0.410
Se 0.004 0.681 0.530
Se 0.003 0.253 0.879
Se 0.505 0.678 0.286
Cl 0.503 0.233 0.114
Se 0.503 0.741 0.787
Cl 0.504 0.226 0.638
Cl 0.004 0.758 0.035
S 0.005 0.162 0.321
Energy 16.79 meV per atom.

## Every temperature

Canonical Monte Carlo (mchammer), cooling 16 boxes of 6×12×4 cells with 1440 shared sites, for about 176 kept sweeps at each temperature. Energies are from the lowest ordering in DFT, and ± is the standard error over the boxes. Vibrations are left out. The random limit has 7.77 meV per atom (± 0.19 over refits). That ± is of its height over the lowest ordering's fitted energy. The limit has an entropy of 0.1787 k per atom, from which the rest is integrated. Its error grows on cooling, and can take it below zero
| T (K) | Energy (meV/atom) | Heat capacity (k per shared site) | Entropy (k/atom) | Free energy (meV/atom) |
| --- | --- | --- | --- | --- |
| 40000 | 7.61 ± 0.01 | 0.000 ± 0.000 | 0.1787 | −608.33 |
| 16000 | 7.40 ± 0.01 | 0.001 ± 0.000 | 0.1786 | −238.83 |
| 9000 | 7.18 ± 0.01 | 0.002 ± 0.000 | 0.1784 | −131.15 |
| 6000 | 6.88 ± 0.01 | 0.004 ± 0.000 | 0.1779 | −85.09 |
| 4000 | 6.48 ± 0.01 | 0.010 ± 0.000 | 0.1769 | −54.50 |
| 3000 | 6.11 ± 0.01 | 0.016 ± 0.001 | 0.1757 | −39.30 |
| 2400 | 5.74 ± 0.01 | 0.024 ± 0.001 | 0.1740 | −30.26 |
| 2000 | 5.39 ± 0.01 | 0.031 ± 0.001 | 0.1722 | −24.29 |
| 1700 | 5.04 ± 0.01 | 0.042 ± 0.002 | 0.1700 | −19.86 |
| 1450 | 4.68 ± 0.01 | 0.052 ± 0.002 | 0.1673 | −16.22 |
| 1200 | 4.21 ± 0.01 | 0.067 ± 0.002 | 0.1632 | −12.66 |
| 1050 | 3.86 ± 0.01 | 0.080 ± 0.003 | 0.1595 | −10.57 |
| 900 | 3.46 ± 0.00 | 0.094 ± 0.002 | 0.1547 | −8.54 |
| 780 | 3.08 ± 0.01 | 0.104 ± 0.004 | 0.1494 | −6.97 |
| 680 | 2.72 ± 0.00 | 0.114 ± 0.004 | 0.1437 | −5.70 |
| 600 | 2.42 ± 0.01 | 0.125 ± 0.005 | 0.1383 | −4.73 |
| 520 | 2.10 ± 0.00 | 0.135 ± 0.003 | 0.1317 | −3.80 |
| 450 | 1.79 ± 0.01 | 0.139 ± 0.004 | 0.1242 | −3.02 |
| 390 | 1.54 ± 0.00 | 0.143 ± 0.005 | 0.1173 | −2.40 |
| 340 | 1.33 ± 0.00 | 0.135 ± 0.004 | 0.1103 | −1.91 |
| 300 | 1.15 ± 0.00 | 0.143 ± 0.004 | 0.1039 | −1.54 |
| 260 | 0.98 ± 0.00 | 0.132 ± 0.004 | 0.0970 | −1.19 |
| 225 | 0.83 ± 0.00 | 0.134 ± 0.005 | 0.0898 | −0.91 |
| 195 | 0.70 ± 0.00 | 0.134 ± 0.003 | 0.0824 | −0.68 |
| 170 | 0.60 ± 0.00 | 0.135 ± 0.004 | 0.0758 | −0.51 |
| 145 | 0.49 ± 0.00 | 0.141 ± 0.007 | 0.0678 | −0.36 |
| 125 | 0.40 ± 0.00 | 0.146 ± 0.005 | 0.0599 | −0.25 |
| 105 | 0.31 ± 0.00 | 0.158 ± 0.004 | 0.0506 | −0.15 |
| 101 | 0.29 ± 0.00 | 0.161 ± 0.003 | 0.0482 | −0.13 |
| 97 | 0.27 ± 0.00 | 0.160 ± 0.003 | 0.0461 | −0.12 |
| 93 | 0.25 ± 0.00 | 0.149 ± 0.003 | 0.0435 | −0.10 |
| 90 | 0.23 ± 0.00 | 0.167 ± 0.005 | 0.0417 | −0.09 |
| 85 | 0.21 ± 0.00 | 0.157 ± 0.004 | 0.0384 | −0.07 |
| 81 | 0.19 ± 0.00 | 0.166 ± 0.003 | 0.0355 | −0.06 |
| 77 | 0.17 ± 0.00 | 0.163 ± 0.003 | 0.0327 | −0.05 |
| 75 | 0.16 ± 0.00 | 0.165 ± 0.004 | 0.0312 | −0.04 |
| 73 | 0.15 ± 0.00 | 0.157 ± 0.003 | 0.0297 | −0.04 |
| 68 | 0.13 ± 0.00 | 0.152 ± 0.005 | 0.0258 | −0.03 |
| 64 | 0.10 ± 0.00 | 0.142 ± 0.003 | 0.0221 | −0.02 |
| 62 | 0.10 ± 0.00 | 0.142 ± 0.009 | 0.0209 | −0.01 |
| 50 | 0.05 ± 0.00 | 0.074 ± 0.005 | 0.0108 | 0.00 |
| 40 | 0.03 ± 0.00 | 0.038 ± 0.004 | 0.0050 | 0.01 |

Order of S/Se in those boxes. α is the Warren–Cowley parameter of a shell, with its number of neighbours: negative where unlike neighbours are commoner than by chance. The strongest wave's share of the occupations' variance, and the correlation beyond a quarter of the box along each axis (a root mean square), are near 0 without long-range order. Both leave out the order that comes from each element's preference for kinds of site, which the next table has, so they are also 0 in a crystal that is fully ordered in that way
| T (K) | α at 3.65 Å (0.8) | α at 3.92 Å (6) | α at 4.40 Å (0.8) | α at 5.60 Å (0.4) | α at 5.86 Å (2) | Strongest wave | Far along a | Far along b | Far along c |
| --- | --- | --- | --- | --- | --- | --- | --- | --- | --- |
| 40000 | 0.016 | −0.005 | 0.013 | −0.009 | 0.010 | 0.018 | 0.03 | 0.03 | 0.03 |
| 16000 | 0.038 | −0.005 | 0.024 | −0.020 | 0.012 | 0.018 | 0.03 | 0.03 | 0.03 |
| 9000 | 0.072 | −0.009 | 0.045 | −0.047 | 0.025 | 0.018 | 0.03 | 0.03 | 0.03 |
| 6000 | 0.116 | −0.013 | 0.070 | −0.073 | 0.042 | 0.018 | 0.03 | 0.03 | 0.03 |
| 4000 | 0.174 | −0.015 | 0.102 | −0.106 | 0.057 | 0.018 | 0.03 | 0.03 | 0.03 |
| 3000 | 0.230 | −0.017 | 0.128 | −0.136 | 0.077 | 0.018 | 0.03 | 0.03 | 0.03 |
| 2400 | 0.280 | −0.016 | 0.155 | −0.162 | 0.092 | 0.018 | 0.03 | 0.03 | 0.03 |
| 2000 | 0.336 | −0.015 | 0.190 | −0.208 | 0.113 | 0.018 | 0.03 | 0.03 | 0.03 |
| 1700 | 0.398 | −0.010 | 0.227 | −0.232 | 0.137 | 0.018 | 0.03 | 0.03 | 0.03 |
| 1450 | 0.455 | −0.005 | 0.262 | −0.271 | 0.155 | 0.018 | 0.03 | 0.03 | 0.03 |
| 1200 | 0.532 | 0.003 | 0.311 | −0.309 | 0.184 | 0.018 | 0.03 | 0.03 | 0.03 |
| 1050 | 0.593 | 0.012 | 0.351 | −0.361 | 0.209 | 0.018 | 0.03 | 0.03 | 0.03 |
| 900 | 0.665 | 0.025 | 0.398 | −0.410 | 0.236 | 0.018 | 0.03 | 0.03 | 0.03 |
| 780 | 0.729 | 0.040 | 0.448 | −0.465 | 0.265 | 0.018 | 0.03 | 0.03 | 0.03 |
| 680 | 0.791 | 0.056 | 0.503 | −0.522 | 0.299 | 0.017 | 0.03 | 0.03 | 0.03 |
| 600 | 0.838 | 0.072 | 0.556 | −0.582 | 0.329 | 0.017 | 0.03 | 0.03 | 0.03 |
| 520 | 0.887 | 0.090 | 0.610 | −0.651 | 0.359 | 0.017 | 0.03 | 0.03 | 0.03 |
| 450 | 0.929 | 0.111 | 0.675 | −0.741 | 0.394 | 0.017 | 0.03 | 0.03 | 0.03 |
| 390 | 0.957 | 0.129 | 0.739 | −0.832 | 0.425 | 0.016 | 0.03 | 0.02 | 0.03 |
| 340 | 0.976 | 0.147 | 0.795 | −0.929 | 0.451 | 0.016 | 0.02 | 0.02 | 0.02 |
| 300 | 0.988 | 0.162 | 0.842 | −1.021 | 0.470 | 0.015 | 0.02 | 0.02 | 0.02 |
| 260 | 0.994 | 0.177 | 0.890 | −1.124 | 0.488 | 0.014 | 0.02 | 0.02 | 0.02 |
| 225 | 0.998 | 0.188 | 0.931 | −1.237 | 0.498 | 0.013 | 0.02 | 0.02 | 0.02 |
| 195 | 0.999 | 0.196 | 0.959 | −1.347 | 0.498 | 0.012 | 0.02 | 0.02 | 0.02 |
| 170 | 1.000 | 0.199 | 0.977 | −1.443 | 0.493 | 0.011 | 0.02 | 0.02 | 0.02 |
| 145 | 1.000 | 0.201 | 0.990 | −1.554 | 0.481 | 0.010 | 0.02 | 0.02 | 0.02 |
| 125 | 1.000 | 0.200 | 0.996 | −1.654 | 0.466 | 0.009 | 0.01 | 0.01 | 0.01 |
| 105 | 1.000 | 0.196 | 0.999 | −1.761 | 0.447 | 0.007 | 0.01 | 0.01 | 0.01 |
| 101 | 1.000 | 0.195 | 0.999 | −1.787 | 0.442 | 0.006 | 0.01 | 0.01 | 0.01 |
| 97 | 1.000 | 0.194 | 0.999 | −1.808 | 0.438 | 0.006 | 0.01 | 0.01 | 0.01 |
| 93 | 1.000 | 0.192 | 0.999 | −1.834 | 0.433 | 0.006 | 0.01 | 0.01 | 0.01 |
| 90 | 1.000 | 0.191 | 1.000 | −1.851 | 0.429 | 0.005 | 0.01 | 0.01 | 0.01 |
| 85 | 1.000 | 0.189 | 1.000 | −1.882 | 0.423 | 0.005 | 0.01 | 0.01 | 0.01 |
| 81 | 1.000 | 0.187 | 1.000 | −1.908 | 0.418 | 0.004 | 0.01 | 0.01 | 0.01 |
| 77 | 1.000 | 0.186 | 1.000 | −1.931 | 0.414 | 0.004 | 0.01 | 0.01 | 0.01 |
| 75 | 1.000 | 0.185 | 1.000 | −1.943 | 0.411 | 0.004 | 0.01 | 0.01 | 0.01 |
| 73 | 1.000 | 0.184 | 1.000 | −1.955 | 0.409 | 0.003 | 0.01 | 0.01 | 0.01 |
| 68 | 1.000 | 0.181 | 1.000 | −1.984 | 0.403 | 0.003 | 0.00 | 0.00 | 0.00 |
| 64 | 1.000 | 0.179 | 1.000 | −2.010 | 0.398 | 0.002 | 0.00 | 0.00 | 0.00 |
| 62 | 1.000 | 0.178 | 1.000 | −2.019 | 0.396 | 0.002 | 0.00 | 0.00 | 0.00 |
| 50 | 1.000 | 0.172 | 1.000 | −2.078 | 0.384 | 0.001 | 0.00 | 0.00 | 0.00 |
| 40 | 1.000 | 0.169 | 1.000 | −2.106 | 0.379 | 0.000 | 0.00 | 0.00 | 0.00 |

The three sizes side by side, as 4×6×2 / 6×12×2 / 6×12×4 cells, with about 2099 / 494 / 176 kept sweeps at each temperature. A larger box whose energy stays above a smaller one's may have fallen out of equilibrium, and its entropy is then too high
| T (K) | Energy (meV/atom) | Heat capacity (k per shared site) | Strongest wave of S/Se |
| --- | --- | --- | --- |
| 40000 | 7.60 / 7.60 / 7.61 | 0.00 / 0.00 / 0.00 | 0.08 / 0.03 / 0.02 |
| 16000 | 7.41 / 7.42 / 7.40 | 0.00 / 0.00 / 0.00 | 0.08 / 0.03 / 0.02 |
| 9000 | 7.18 / 7.16 / 7.18 | 0.00 / 0.00 / 0.00 | 0.08 / 0.03 / 0.02 |
| 6000 | 6.89 / 6.88 / 6.88 | 0.00 / 0.00 / 0.00 | 0.08 / 0.03 / 0.02 |
| 4000 | 6.49 / 6.48 / 6.48 | 0.01 / 0.01 / 0.01 | 0.08 / 0.03 / 0.02 |
| 3000 | 6.10 / 6.12 / 6.11 | 0.02 / 0.02 / 0.02 | 0.08 / 0.03 / 0.02 |
| 2400 | 5.72 / 5.73 / 5.74 | 0.02 / 0.02 / 0.02 | 0.08 / 0.03 / 0.02 |
| 2000 | 5.38 / 5.38 / 5.39 | 0.03 / 0.03 / 0.03 | 0.08 / 0.03 / 0.02 |
| 1700 | 5.03 / 5.05 / 5.04 | 0.04 / 0.04 / 0.04 | 0.08 / 0.03 / 0.02 |
| 1450 | 4.66 / 4.68 / 4.68 | 0.05 / 0.05 / 0.05 | 0.08 / 0.03 / 0.02 |
| 1200 | 4.20 / 4.21 / 4.21 | 0.07 / 0.07 / 0.07 | 0.08 / 0.03 / 0.02 |
| 1050 | 3.85 / 3.86 / 3.86 | 0.08 / 0.08 / 0.08 | 0.08 / 0.03 / 0.02 |
| 900 | 3.44 / 3.45 / 3.46 | 0.10 / 0.10 / 0.09 | 0.08 / 0.03 / 0.02 |
| 780 | 3.06 / 3.06 / 3.08 | 0.11 / 0.11 / 0.10 | 0.08 / 0.03 / 0.02 |
| 680 | 2.70 / 2.72 / 2.72 | 0.12 / 0.13 / 0.11 | 0.08 / 0.03 / 0.02 |
| 600 | 2.41 / 2.42 / 2.42 | 0.13 / 0.13 / 0.13 | 0.08 / 0.03 / 0.02 |
| 520 | 2.09 / 2.09 / 2.10 | 0.14 / 0.13 / 0.13 | 0.08 / 0.03 / 0.02 |
| 450 | 1.79 / 1.79 / 1.79 | 0.14 / 0.14 / 0.14 | 0.07 / 0.03 / 0.02 |
| 390 | 1.53 / 1.54 / 1.54 | 0.14 / 0.14 / 0.14 | 0.07 / 0.03 / 0.02 |
| 340 | 1.31 / 1.33 / 1.33 | 0.14 / 0.14 / 0.14 | 0.07 / 0.03 / 0.02 |
| 300 | 1.14 / 1.15 / 1.15 | 0.14 / 0.14 / 0.14 | 0.06 / 0.03 / 0.02 |
| 260 | 0.97 / 0.98 / 0.98 | 0.14 / 0.14 / 0.13 | 0.06 / 0.03 / 0.01 |
| 225 | 0.82 / 0.83 / 0.83 | 0.14 / 0.14 / 0.13 | 0.06 / 0.02 / 0.01 |
| 195 | 0.70 / 0.70 / 0.70 | 0.14 / 0.14 / 0.13 | 0.05 / 0.02 / 0.01 |
| 170 | 0.59 / 0.60 / 0.60 | 0.14 / 0.14 / 0.13 | 0.05 / 0.02 / 0.01 |
| 145 | 0.48 / 0.49 / 0.49 | 0.14 / 0.14 / 0.14 | 0.04 / 0.02 / 0.01 |
| 125 | 0.39 / 0.40 / 0.40 | 0.15 / 0.14 / 0.15 | 0.04 / 0.02 / 0.01 |
| 105 | 0.30 / 0.30 / 0.31 | 0.16 / 0.16 / 0.16 | 0.03 / 0.01 / 0.01 |
| 101 | 0.28 / 0.29 / 0.29 | 0.16 / 0.16 / 0.16 | 0.03 / 0.01 / 0.01 |
| 97 | 0.26 / 0.27 / 0.27 | 0.16 / 0.16 / 0.16 | 0.02 / 0.01 / 0.01 |
| 93 | 0.24 / 0.25 / 0.25 | 0.16 / 0.16 / 0.15 | 0.02 / 0.01 / 0.01 |
| 90 | 0.23 / 0.23 / 0.23 | 0.16 / 0.16 / 0.17 | 0.02 / 0.01 / 0.01 |
| 85 | 0.20 / 0.21 / 0.21 | 0.16 / 0.16 / 0.16 | 0.02 / 0.01 / 0.00 |
| 81 | 0.18 / 0.19 / 0.19 | 0.16 / 0.17 / 0.17 | 0.01 / 0.01 / 0.00 |
| 77 | 0.16 / 0.17 / 0.17 | 0.17 / 0.16 / 0.16 | 0.01 / 0.01 / 0.00 |
| 75 | 0.15 / 0.16 / 0.16 | 0.17 / 0.16 / 0.17 | 0.01 / 0.01 / 0.00 |
| 73 | 0.14 / 0.15 / 0.15 | 0.16 / 0.16 / 0.16 | 0.01 / 0.01 / 0.00 |
| 68 | 0.12 / 0.12 / 0.13 | 0.16 / 0.15 / 0.15 | 0.01 / 0.00 / 0.00 |
| 64 | 0.09 / 0.10 / 0.10 | 0.15 / 0.14 / 0.14 | 0.01 / 0.00 / 0.00 |
| 62 | 0.09 / 0.09 / 0.10 | 0.15 / 0.15 / 0.14 | 0.01 / 0.00 / 0.00 |
| 50 | 0.04 / 0.05 / 0.05 | 0.11 / 0.12 / 0.07 | 0.00 / 0.00 / 0.00 |
| 40 | 0.02 / 0.02 / 0.03 | 0.03 / 0.05 / 0.04 | 0.00 / 0.00 / 0.00 |
